# Inelastic neutron scattering: Cs7K6Rb7Tl7N9, polymorph S117

The nominal charges in Cs7K6Rb7Tl7N9 are Cs +1, K +1, Rb +1, Tl +1 and N -3.

Inelastic neutron scattering of polymorph S117: peaks of a powder's coherent one-phonon spectrum at 20 K, from the learned potential's phonons, averaged over Q from 2 to 10 1/Å
A peak is a bin, 1.29 meV wide, that stands over three combined standard errors above the dip between it and any higher one. The search starts after the first bin that lies wholly above 0.1 THz, and at most the ten highest are listed. The spectrum is highest at 1.9 meV, with S = 0.8880 ±0.0094, but that bin doesn't pass this test, so the table omits it.
| Energy (meV) | THz | S (fm² per meV and atom) | Standard error of S over ten batches of directions |
| --- | --- | --- | --- |
| 12.3 | 2.97 | 0.2238 | ±0.0058 |
| 14.8 | 3.59 | 0.4140 | ±0.0067 |
| 20.0 | 4.84 | 0.3132 | ±0.0041 |
| 29.1 | 7.02 | 0.0801 | ±0.0025 |
| 32.9 | 7.96 | 0.0718 | ±0.0019 |
| 45.8 | 11.08 | 0.0509 | ±0.0015 |
| 79.4 | 19.20 | 0.0313 | ±0.0014 |
| 165.9 | 40.12 | 0.0147 | ±0.0004 |
| 213.7 | 51.67 | 0.0124 | ±0.0004 |
| 225.3 | 54.48 | 0.0119 | ±0.0003 |

Limits and warnings
The bars cover the sampling alone. Incoherent scattering, absorption, scattering by several phonons and the modes' widths are left out, as is which Q and E an instrument can reach.
For these phonons DFT's structure of S117 was relaxed afresh in the learned potential, which changed it by −3.3% in volume and up to 0.66 Å in an atom's place. The phonons are those of the result, which can differ from the search's structure too.
In S117 46% of the rms force at 100 K isn't harmonic, so its values at that temperature and above are rough.
No separate long-range electric term is added to the phonons, so the splitting of longitudinal from transverse optical modes is missing at Γ and rough near it.

Wall time and hardware
The phonons, the pair distributions and the neutron spectra together, in the learned potential, for S117 (36 atoms in the cell): 25 s on one H100 and 20 CPU cores, both shared with up to five other calculations.
